# Thermal conductivity of the lattice: RbXeF3, polymorph S3

The DFT runs are in VASP (r²SCAN+rVV10).

The nominal charges in RbXeF3 are Rb +1, Xe +2 and F -1.

Thermal conductivity of the lattice of polymorph S3, from three-phonon and isotope scattering in the learned potential (phono3py, relaxation times, with the terms between branches)
| T (K) | Mean over directions (W/(m K)) | Share from coherence between branches |
| --- | --- | --- |
| 100 | 1.38 | 15% |
| 200 | 1.01 | 26% |
| 300 | 0.895 | 31% |
| 600 | 0.672 | 43% |
| 900 | 0.564 | 53% |

At 300 K, in W/(m K)
| Mean | Error bar | Along a | Along b | Along c | Mean with 30 nm grains |
| --- | --- | --- | --- | --- | --- |
| 0.90 | ±0.15 | 0.375 | 1.01 | 1.29 | 0.770 |

Sources of the error bar of S3, added in quadrature
| Source | Arithmetic | Change (W/(m K)) |
| --- | --- | --- |
| Mesh, carried on to an endless one | (0.895 − 0.845)/(∛(312/100) − 1) | 0.108 |
| Range of the constants | 0.885 − 0.845 | 0.040 |
| The potential against DFT, in the particle part | 0.619 × (0.90²/0.99^3.5 − 1) | −0.100 |
| The potential against DFT, in the coherence | 0.276 × (1/√0.99 − 1) | 0.001 |

Diffusivity κ/C and effusivity √(κC) of S3, from the mean conductivity and the harmonic heat capacity
| T (K) | κ (W/(m K)) | C (MJ/(m³ K)) | Diffusivity (mm²/s) | Effusivity (W √s/(m² K)) |
| --- | --- | --- | --- | --- |
| 100 | 1.38 | 1.26 | 1.10 | 1320 |
| 300 | 0.895 | 1.77 | 0.505 | 1260 |
| 600 | 0.672 | 1.89 | 0.356 | 1130 |

The modes of S3 at 300 K, with medians weighted by the heat carried as particles
| Median frequency (THz) | Speed (km/s) | Lifetime (ps) | Mean free path (nm) |
| --- | --- | --- | --- |
| 2.3 | 1.35 | 3.5 | 6.3 |

Anharmonicity of S3
| T (K) | Width ÷ frequency, capped at 100%, mean by heat capacity | Heat capacity in overdamped modes | Anharmonic share of the rms force |
| --- | --- | --- | --- |
| 100 | 2.6% | 0.0% | 19% |
| 300 | 7.4% | 0.0% | 33% |
| 600 | 14.3% | 0.0% | 50% |

The potential's forces over r²SCAN+rVV10's, in a shaken cell of S3
| Part | Ratio | Rms miss |
| --- | --- | --- |
| Harmonic | 0.99 | 7% |
| Anharmonic | 0.90 | 12% |

Limits and warnings
The bar is the mean's alone, and covers the mesh and the range of the third-order constants, and the potential's difference from DFT. It doesn't cover the harmonic supercell's size, four-phonon scattering, the shift of frequencies with temperature or defects, which may matter more.
The formula for the coherence counts beating within one layer, chain or molecular unit as flow, even where no force joins that unit to the next. So it can overstate the conductivity across weak bonds, and with it the mean, which the bar doesn't cover.
With the force constants interpolated between the supercell's own wave vectors, S3 has imaginary modes down to 0.11i THz, which are left out of any sum that meets them. At q = (1/6, −1/42, −1/14) in the conventional cell's reciprocal axes, interpolation gives 0.11i THz, and a supercell that holds that wave vector gives 0.17 THz. So that mode is an artefact of the interpolation.
In S3 50% of the rms force at 600 K isn't harmonic, so its values at that temperature and above are rough.
For Rb in S3 45% of the rms force isn't harmonic at 300 K, so that element's motion is rough from there.
No separate long-range electric term is added to the phonons, so the splitting of longitudinal from transverse optical modes is missing at Γ and rough near it.
The values are for a perfect crystal, and assume that the phase survives at each temperature.

Wall time and hardware
The test of anharmonicity, the third-order constants and phono3py's three runs, in the learned potential, for S3 (20 atoms in the cell): 264 s on one H100 and 20 CPU cores, both shared with up to five other calculations.
Three self-consistent points with forces in r²SCAN+rVV10 (VASP, without symmetry), for S3 (20 atoms in the cell): 30 min on 16 CPU cores.




Further known sources of error: the mesh of k-points or wave vectors.